# A search for the full decomposition for S721: Mg5V4SeS12

Its self-consistent runs, the preliminary ones and those for corrections included. Energies and band edges depend on the cutoff and k-points, and different programs and functionals share no zero
| Program | Functional | Cutoff (eV) | Cell | Å³/atom | k-points | Energy (eV) | Pressure (GPa) | Largest force (eV/Å) |
| --- | --- | --- | --- | --- | --- | --- | --- | --- |
| VASP | r2scan+rvv10 (spin) | 500 | Mg1S1 | 17.665 | 10 | −15.25140 |  | 0.0000 |
| VASP | r2scan+rvv10 | 600 | Mg1S1 | 17.398 | 10 | −15.25398 | −0.009 | 0.0000 |
| VASP | r2scan+rvv10 | 600 | Mg1S1 | 17.398 | 29 | −15.26303 | −0.018 | 0.0000 |
| VASP | r2scan+rvv10 (spin) | 500 | V8S12 | 16.235 | 8 | −244.95594 |  | 0.0484 |
| VASP | r2scan+rvv10 (spin) | 600 | V8S12 | 15.953 | 8 | −245.26231 | 0.018 | 0.0029 |
| VASP | r2scan+rvv10 (spin) | 600 | V8S12 | 15.953 | 21 | −245.27300 | 0.029 | 0.0083 |
| VASP | r2scan+rvv10 | 500 | V8S12 | 15.953 | 8 | −242.87875 |  | 0.4115 |
| VASP | r2scan+rvv10 (spin) | 500 | V8S12 | 15.953 | 8 | −245.10503 |  | 0.0026 |
| VASP | r2scan+rvv10 (spin) | 500 | V8S12 | 15.953 | 8 | −245.10504 |  | 0.0032 |
| VASP | r2scan+rvv10 (spin) | 500 | V8S12 | 15.953 | 8 | −245.01791 |  | 0.0921 |
| VASP | r2scan+rvv10 (spin) | 500 | V16S24 | 15.953 | 10 | −490.12786 |  | 0.1273 |
| VASP | r2scan+rvv10 (spin) | 500 | V8S12 | 15.953 | 8 | −245.09357 |  | 0.1016 |
| VASP | r2scan+rvv10 (spin) | 600 | V8S12 | 15.953 | 12 | −245.27118 | 0.024 | 0.0083 |
| VASP | r2scan+rvv10 (spin) | 500 | V2S4 | 19.661 | 14 | −69.10432 |  | 0.0063 |
| VASP | r2scan+rvv10 (spin) | 600 | V2S4 | 17.655 | 14 | −69.24110 | 0.012 | 0.0009 |
| VASP | r2scan+rvv10 (spin) | 600 | V2S4 | 17.678 | 16 | −69.24514 | −0.003 | 0.0011 |
| VASP | r2scan+rvv10 | 500 | V2S4 | 17.678 | 28 | −68.90871 |  | 0.2030 |
| VASP | r2scan+rvv10 (spin) | 500 | V2S4 | 17.678 | 28 | −69.20582 |  | 0.0103 |
| VASP | r2scan+rvv10 (spin) | 500 | V2S4 | 17.678 | 28 | −69.20843 |  | 0.0130 |
| VASP | r2scan+rvv10 (spin) | 500 | V4S8 | 17.678 | 36 | −138.02289 |  | 0.1055 |
| VASP | r2scan+rvv10 (spin) | 500 | V4S8 | 17.678 | 36 | −138.02284 |  | 0.1070 |
| VASP | r2scan+rvv10 (spin) | 600 | V2S4 | 17.678 | 28 | −69.24786 | 0.198 | 0.0195 |
| VASP | r2scan+rvv10 (spin) | 500 | V2S4 | 19.661 | 28 | −69.11017 |  | 0.0024 |
| VASP | r2scan+rvv10 (spin) | 500 | V2S4 | 19.661 | 28 | −69.11165 |  | 0.0033 |
| VASP | r2scan+rvv10 (spin) | 500 | V4S8 | 19.661 | 36 | −137.79562 |  | 0.1190 |
| VASP | r2scan+rvv10 (spin) | 500 | V3S4 | 15.619 | 18 | −87.43169 |  | 0.1229 |
| VASP | r2scan+rvv10 (spin) | 600 | V3S4 | 15.398 | 28 | −87.49429 | 0.214 | 0.0212 |
| VASP | r2scan+rvv10 | 500 | V3S4 | 15.398 | 72 | −86.66699 |  | 0.4261 |
| VASP | r2scan+rvv10 (spin) | 500 | V3S4 | 15.398 | 72 | −87.43701 |  | 0.0322 |
| VASP | r2scan+rvv10 (spin) | 500 | V3S4 | 15.398 | 72 | −87.43701 |  | 0.0338 |
| VASP | r2scan+rvv10 (spin) | 500 | V3S4 | 15.398 | 72 | −87.57552 |  | 1.1070 |
| VASP | r2scan+rvv10 (spin) | 500 | V6S8 | 15.398 | 76 | −174.94962 |  | 1.0559 |
| VASP | r2scan+rvv10 (spin) | 500 | V3S4 | 15.398 | 86 | −87.43517 |  | 0.0458 |
| VASP | r2scan+rvv10 (spin) | 500 | V6S8 | 15.398 | 39 | −175.02249 |  | 0.9467 |
| VASP | r2scan+rvv10 (spin) | 500 | V3S4 | 15.398 | 69 | −87.43664 |  | 0.0250 |
| VASP | r2scan+rvv10 (spin) | 500 | V6S8 | 15.398 | 39 | −175.12802 |  | 0.9930 |
| VASP | r2scan+rvv10 (spin) | 500 | V6S8 | 15.398 | 39 | −175.00931 |  | 0.9324 |
| VASP | r2scan+rvv10 (spin) | 500 | V3S4 | 15.398 | 72 | −87.43658 |  | 0.0267 |
| VASP | r2scan+rvv10 (spin) | 500 | V6S8 | 15.398 | 39 | −175.19978 |  | 1.0973 |
| VASP | r2scan+rvv10 (spin) | 600 | V6S8 | 16.237 | 17 | −175.80261 | −0.072 | 0.0395 |
| VASP | r2scan+rvv10 (spin) | 600 | V3S4 | 16.234 | 28 | −87.86030 | −0.009 | 0.0063 |
| VASP | r2scan+rvv10 (spin) | 600 | V6S8 | 16.237 | 64 | −175.79961 | 0.058 | 0.0530 |
| VASP | r2scan+rvv10 (spin) | 600 | V3S4 | 16.234 | 128 | −87.85829 | −0.006 | 0.0134 |
| VASP | r2scan+rvv10 (spin) | 500 | V3S4 | 16.237 | 72 | −87.49622 |  | 0.4004 |
| VASP | r2scan+rvv10 (spin) | 500 | V3S4 | 16.237 | 72 | −87.65027 |  | 0.2655 |
| VASP | r2scan+rvv10 (spin) | 500 | V6S8 | 16.237 | 61 | −175.90094 |  | 0.1601 |
| VASP | r2scan+rvv10 (spin) | 500 | V3S4 | 16.237 | 72 | −87.49634 |  | 0.4186 |
| VASP | r2scan+rvv10 (spin) | 500 | V6S8 | 16.237 | 39 | −175.70209 |  | 0.0534 |
| VASP | r2scan+rvv10 (spin) | 500 | V3S4 | 16.237 | 72 | −87.49721 |  | 0.4105 |
| VASP | r2scan+rvv10 (spin) | 500 | V6S8 | 16.237 | 61 | −175.67519 |  | 0.2670 |
| VASP | r2scan+rvv10 (spin) | 500 | V6S8 | 16.237 | 39 | −175.46252 |  | 0.2275 |
| VASP | r2scan+rvv10 (spin) | 500 | V3S4 | 16.237 | 69 | −87.49509 |  | 0.4041 |
| VASP | r2scan+rvv10 (spin) | 600 | V6S8 | 16.409 | 26 | −176.06629 | −0.015 | 0.0161 |
| VASP | r2scan+rvv10 (spin) | 600 | V6S8 | 16.409 | 61 | −176.06334 | 0.088 | 0.0103 |
| VASP | r2scan+rvv10 (spin) | 600 | V6S8 | 16.409 | 112 | −176.06371 | 0.086 | 0.0110 |
| VASP | r2scan+rvv10 (spin) | 500 | V4S16 | 23.352 | 6 | −200.86281 |  | 0.2053 |
| VASP | r2scan+rvv10 | 600 | V4S16 | 20.803 | 6 | −201.21303 | −0.026 | 0.0227 |
| VASP | r2scan+rvv10 | 600 | V4S16 | 20.775 | 6 | −201.21364 | 0.012 | 0.0090 |
| VASP | r2scan+rvv10 (spin) | 500 | V4S16 | 20.775 | 6 | −201.35312 |  | 0.9599 |
| VASP | r2scan+rvv10 | 500 | V4S16 | 20.775 | 6 | −201.11686 |  | 0.0263 |
| VASP | r2scan+rvv10 (spin) | 500 | V8S32 | 20.775 | 4 | −402.71038 |  | 0.9724 |
| VASP | r2scan+rvv10 (spin) | 600 | V4S16 | 21.011 | 6 | −201.71594 | −0.011 | 0.0120 |
| VASP | r2scan+rvv10 (spin) | 600 | V4S16 | 21.011 | 18 | −201.71818 | 0.079 | 0.0106 |
| VASP | r2scan+rvv10 (spin) | 500 | V4S16 | 21.011 | 22 | −200.87293 |  | 0.2021 |
| VASP | r2scan+rvv10 (spin) | 500 | V4S16 | 21.011 | 22 | −201.36380 |  | 0.8052 |
| VASP | r2scan+rvv10 (spin) | 500 | V4S16 | 21.011 | 22 | −201.62460 |  | 0.0141 |
| VASP | r2scan+rvv10 (spin) | 500 | V4S16 | 21.011 | 22 | −201.24564 |  | 1.0403 |
| VASP | r2scan+rvv10 (spin) | 500 | V8S32 | 21.011 | 17 | −403.25395 |  | 0.0168 |
| VASP | r2scan+rvv10 (spin) | 500 | V4S16 | 21.011 | 27 | −200.67336 |  | 0.1289 |
| VASP | r2scan+rvv10 (spin) | 600 | V4S16 | 21.014 | 6 | −201.50412 | −0.007 | 0.0091 |
| VASP | r2scan+rvv10 (spin) | 600 | V4S16 | 21.014 | 18 | −201.50610 | 0.070 | 0.0080 |
| VASP | r2scan+rvv10 (spin) | 500 | Mg1Se1 | 20.523 | 10 | −21.12161 |  | 0.0000 |
| VASP | r2scan+rvv10 | 600 | Mg1Se1 | 20.338 | 8 | −21.08032 | −0.010 | 0.0000 |
| VASP | r2scan+rvv10 | 600 | Mg1Se1 | 20.338 | 29 | −21.13749 | −0.367 | 0.0000 |
